# Self-consistent phonons for Gd3Mn2Sb3O14: GdMnSbO5

Its self-consistent runs, the preliminary ones and those for corrections included. Energies and band edges depend on the cutoff and k-points, and different programs and functionals share no zero. A gap that is reported also takes in k-points off these meshes
| Program | Functional | Cutoff (eV) | Cell | Å³/atom | k-points | Energy (eV) | Band edges on its mesh (eV) | Pressure (GPa) | Largest force (eV/Å) |
| --- | --- | --- | --- | --- | --- | --- | --- | --- | --- |
| Our DFT code | r2scan+rvv10 (spin) | 500 | Gd3Mn2Sb3O14 | 12.521 | 10 | −63303.99176 | 12.3329 13.1927 | −0.442 | 0.0350 |
| Our DFT code | r2scan+rvv10 (spin) | 500 | Gd3Mn2Sb3O14 | 12.495 | 13 | −63303.99292 | 12.3806 13.2513 | 0.001 | 0.0052 |
| Our DFT code | r2scan+rvv10 (spin) | 500 | Gd3Mn2Sb3O14 | 12.495 | 32 | −63303.99289 | 12.3806 13.2513 | 0.001 | 0.0052 |
| Our DFT code | r2scan+rvv10 (spin) | 500 | Gd3Mn2Sb3O14 | 12.495 | 26 | −63303.99293 | 12.3820 13.2513 | 0.001 | 0.0052 |
| Our DFT code | r2scan+rvv10 (spin) | 500 | Gd3Mn2Sb3O14 | 12.495 | 49 | −63303.99285 | 12.3764 13.3705 | 0.001 | 0.0052 |
| Our DFT code | r2scan+rvv10 (spin) | 500 | Gd6Mn4Sb6O28 | 12.632 | 25 | −126605.30946 | 12.3806 12.9848 | −0.326 | 3.8644 |
| Our DFT code | r2scan+rvv10 (spin) | 500 | Gd6Mn4Sb6O28 | 12.632 | 25 | −126606.12085 | 12.5171 13.1007 | −0.228 | 2.6846 |
| Our DFT code | r2scan+rvv10 (spin) | 500 | Gd6Mn4Sb6O28 | 12.632 | 25 | −126605.70579 | 12.1715 12.9313 | −0.422 | 3.7070 |
| Our DFT code | r2scan+rvv10 (spin) | 500 | Gd6Mn4Sb6O28 | 12.632 | 25 | −126606.26827 | 12.1163 13.1131 | −0.398 | 2.6551 |
| Our DFT code | r2scan+rvv10 (spin) | 500 | Gd6Mn4Sb6O28 | 12.632 | 25 | −126605.87081 | 12.3377 13.0064 | −0.750 | 2.8971 |
| Our DFT code | r2scan+rvv10 (spin) | 500 | Gd6Mn4Sb6O28 | 12.632 | 25 | −126605.73038 | 12.1770 13.1360 | 0.192 | 5.2316 |
| Our DFT code | r2scan+rvv10 (spin) | 500 | Gd6Mn4Sb6O28 | 12.632 | 25 | −126605.65930 | 12.3020 13.0027 | −0.002 | 2.3012 |
| Our DFT code | r2scan+rvv10 (spin) | 500 | Gd6Mn4Sb6O28 | 12.632 | 25 | −126605.86002 | 12.1712 13.0430 | −0.166 | 2.2856 |
| Our DFT code | r2scan+rvv10 (spin) | 500 | Gd6Mn4Sb6O28 | 12.632 | 25 | −126606.18864 | 12.3059 13.0775 | −0.537 | 2.6109 |
| Our DFT code | r2scan+rvv10 (spin) | 500 | Gd6Mn4Sb6O28 | 12.632 | 25 | −126606.04995 | 12.1417 13.0535 | −0.661 | 3.7279 |
| Our DFT code | r2scan+rvv10 (spin) | 500 | Gd6Mn4Sb6O28 | 12.632 | 25 | −126606.51271 | 12.2819 13.0621 | −0.647 | 1.9242 |
| Our DFT code | r2scan+rvv10 (spin) | 500 | Gd6Mn4Sb6O28 | 12.632 | 25 | −126606.09113 | 12.5585 13.0749 | −0.729 | 3.3112 |
| Our DFT code | r2scan+rvv10 (spin) | 500 | Gd6Mn4Sb6O28 | 12.632 | 25 | −126605.43489 |  | −0.255 | 3.9628 |
| Our DFT code | r2scan+rvv10 (spin) | 500 | Gd6Mn4Sb6O28 | 12.632 | 25 | −126605.88640 |  | −1.143 | 2.6700 |
